# Thermal conductivity of the lattice: Sr3V5F26, polymorph S33

The nominal charges in Sr3V5F26 are Sr +2, V +4 and F -1.

Thermal conductivity of the lattice of polymorph S33, from three-phonon and isotope scattering in the learned potential (phono3py, relaxation times, with the terms between branches)
| T (K) | Mean over directions (W/(m K)) | Share from coherence between branches |
| --- | --- | --- |
| 100 | 0.527 | 45% |
| 200 | 0.565 | 72% |
| 300 | 0.626 | 81% |
| 600 | 0.729 | 91% |
| 900 | 0.784 | 94% |

At 300 K, in W/(m K)
| Mean | Error bar | Along a | Along b | Along c | Mean with 30 nm grains |
| --- | --- | --- | --- | --- | --- |
| 0.63 | ±0.04 | 0.572 | 0.705 | 0.610 | 0.619 |

Sources of the error bar of S33, added in quadrature
| Source | Arithmetic | Change (W/(m K)) |
| --- | --- | --- |
| Mesh, carried on to an endless one | (0.626 − 0.609)/(∛(160/60) − 1) | 0.044 |
| Range of the constants | 0.610 − 0.609 | 0.001 |

Diffusivity κ/C and effusivity √(κC) of S33, from the mean conductivity and the harmonic heat capacity
| T (K) | κ (W/(m K)) | C (MJ/(m³ K)) | Diffusivity (mm²/s) | Effusivity (W √s/(m² K)) |
| --- | --- | --- | --- | --- |
| 100 | 0.527 | 1.24 | 0.425 | 810 |
| 300 | 0.626 | 2.40 | 0.261 | 1230 |
| 600 | 0.729 | 2.78 | 0.263 | 1420 |

The modes of S33 at 300 K, with medians weighted by the heat carried as particles
| Median frequency (THz) | Speed (km/s) | Lifetime (ps) | Mean free path (nm) |
| --- | --- | --- | --- |
| 1.7 | 1.03 | 0.63 | 0.58 |

Anharmonicity of S33
| T (K) | Width ÷ frequency, capped at 100%, mean by heat capacity | Heat capacity in overdamped modes | Anharmonic share of the rms force |
| --- | --- | --- | --- |
| 100 | 3.5% | 0.0% | 22% |
| 300 | 8.3% | 0.1% | 39% |
| 600 | 15.3% | 0.6% | 52% |

Limits and warnings
The bar is the mean's alone, and covers the mesh and the range of the third-order constants, but those constants weren't tested against DFT for S33. It doesn't cover the harmonic supercell's size, four-phonon scattering, the shift of frequencies with temperature or defects, which may matter more.
In S33 the modes' widths at 300 K average 8% of their frequencies, counting none as over 100%, and modes wider than their frequency hold 0.1% of the heat capacity. The theory takes the widths to be small, so the value is far rougher than its bar.
For these phonons DFT's structure of S33 was relaxed afresh in the learned potential, which changed it by 4.2% in volume and up to 0.83 Å in an atom's place. The phonons are those of the result, which can differ from the search's structure too.
The potential has no spins, so magnetic order, its heat capacity and its coupling to the lattice are left out.
In S33 52% of the rms force at 600 K isn't harmonic, so its values at that temperature and above are rough.
For F in S33 43% of the rms force isn't harmonic at 300 K, so that element's motion is rough from there.
No separate long-range electric term is added to the phonons, so the splitting of longitudinal from transverse optical modes is missing at Γ and rough near it.
The values are for a perfect crystal, and assume that the phase survives at each temperature.

Wall time and hardware
The test of anharmonicity, the third-order constants and phono3py's three runs, in the learned potential, for S33 (34 atoms in the cell): 960 s on one H100 and 20 CPU cores, both shared with up to five other calculations.


Relaxed in the learned potential, S33 has the same structure as S42 and S4, with no atom over 0.01 Å from its counterpart. So
  these values are that one structure's, and can't tell those polymorphs apart.

The terms between branches here have Lorentzian lines, which overstate the pairs of modes that lie far apart in frequency. A rough
  test took the modes as damped oscillators instead, with 16 wave vectors, a small supercell and the widths found before. At 300 K
  it lowers the mean conductivity of S33 by 11%, or 12% in the worst direction. So the values with Lorentzians are probably too
  high by about that much, which their bars don't cover.

